# A pull to the peak of the stress for S2: CaNi5Sn3

Its self-consistent runs, the preliminary ones and those for corrections included. Energies and band edges depend on the cutoff and k-points, and different programs and functionals share no zero
| Program | Functional | Cutoff (eV) | Cell | Å³/atom | k-points | Energy (eV) | Pressure (GPa) | Largest force (eV/Å) |
| --- | --- | --- | --- | --- | --- | --- | --- | --- |
| Our DFT code | r2scan+rvv10 | 500 | Ca2Ni10Sn6 | 16.583 | 36 | −98310.55911 | −0.001 | 0.0009 |
| Our DFT code | r2scan+rvv10 | 500 | Ca2Ni10Sn6 | 16.583 | 63 | −98310.56388 | 0.001 | 0.0091 |
| Our DFT code | r2scan+rvv10 | 500 | Ca2Ni10Sn6 | 16.656 | 52 | −98310.56079 | −0.421 | 0.0017 |
| Our DFT code | r2scan+rvv10 | 500 | Ca2Ni10Sn6 | 16.825 | 52 | −98310.54234 | −1.512 | 0.0006 |
| Our DFT code | r2scan+rvv10 | 500 | Ca2Ni10Sn6 | 16.820 | 52 | −98310.54459 | −1.447 | 0.0013 |
| Our DFT code | r2scan+rvv10 | 500 | Ca2Ni10Sn6 | 16.654 | 52 | −98310.56076 | −0.411 | 0.0008 |
| Our DFT code | r2scan+rvv10 | 500 | Ca2Ni10Sn6 | 16.855 | 52 | −98310.40590 | −1.488 | 0.0003 |
| Our DFT code | r2scan+rvv10 | 500 | Ca2Ni10Sn6 | 16.832 | 52 | −98310.40790 | −1.384 | 0.0004 |
| Our DFT code | r2scan+rvv10 | 500 | Ca2Ni10Sn6 | 16.821 | 52 | −98310.40787 | −1.333 | 0.0016 |
| Our DFT code | r2scan+rvv10 | 500 | Ca2Ni10Sn6 | 17.019 | 52 | −98310.04152 | −2.346 | 0.0016 |
| Our DFT code | r2scan+rvv10 | 500 | Ca2Ni10Sn6 | 16.942 | 52 | −98310.04532 | −2.011 | 0.0004 |
| Our DFT code | r2scan+rvv10 | 500 | Ca2Ni10Sn6 | 16.928 | 52 | −98310.04531 | −1.910 | 0.0083 |
| Our DFT code | r2scan+rvv10 | 500 | Ca2Ni10Sn6 | 16.933 | 52 | −98310.04536 | −1.949 | 0.0041 |
| Our DFT code | r2scan+rvv10 | 500 | Ca2Ni10Sn6 | 17.009 | 52 | −98309.61578 | −2.766 | 0.0006 |
| Our DFT code | r2scan+rvv10 | 500 | Ca2Ni10Sn6 | 16.890 | 52 | −98309.62317 | −2.307 | 0.0022 |
| Our DFT code | r2scan+rvv10 | 500 | Ca2Ni10Sn6 | 16.766 | 52 | −98309.62644 | −1.860 | 0.0015 |
| Our DFT code | r2scan+rvv10 | 500 | Ca2Ni10Sn6 | 16.685 | 52 | −98309.62832 | −1.578 | 0.0002 |
| Our DFT code | r2scan+rvv10 | 500 | Ca2Ni10Sn6 | 16.674 | 52 | −98309.62830 | −1.519 | 0.0078 |
| Our DFT code | r2scan+rvv10 | 500 | Ca2Ni10Sn6 | 16.699 | 52 | −98309.62835 | −1.669 | 0.0041 |
| Our DFT code | r2scan+rvv10 | 500 | Ca2Ni10Sn6 | 16.690 | 52 | −98309.62841 | −1.599 | 0.0033 |
| Our DFT code | r2scan+rvv10 | 500 | Ca2Ni10Sn6 | 16.882 | 52 | −98310.24210 | −1.659 | 0.0026 |
| Our DFT code | r2scan+rvv10 | 500 | Ca2Ni10Sn6 | 16.892 | 52 | −98310.24212 | −1.732 | 0.0072 |
| Our DFT code | r2scan+rvv10 | 500 | Ca2Ni10Sn6 | 16.889 | 52 | −98310.24212 | −1.710 | 0.0040 |
| Our DFT code | r2scan+rvv10 | 500 | Ca2Ni10Sn6 | 16.817 | 52 | −98309.83129 | −1.609 | 0.0012 |
| Our DFT code | r2scan+rvv10 | 500 | Ca2Ni10Sn6 | 16.881 | 52 | −98309.83318 | −1.977 | 0.0067 |
| Our DFT code | r2scan+rvv10 | 500 | Ca2Ni10Sn6 | 16.887 | 52 | −98309.83320 | −2.019 | 0.0103 |
| Our DFT code | r2scan+rvv10 | 500 | Ca2Ni10Sn6 | 16.790 | 52 | −98309.72429 | −1.682 | 0.0011 |
| Our DFT code | r2scan+rvv10 | 500 | Ca2Ni10Sn6 | 16.829 | 52 | −98309.72532 | −1.903 | 0.0052 |
| Our DFT code | r2scan+rvv10 | 500 | Ca2Ni10Sn6 | 16.839 | 52 | −98309.72541 | −1.973 | 0.0099 |

Further known sources of error: the size of the finite steps or strains.
